# A pull to the peak of the stress for SrSnB8O14: Sr2SnB12O21

Its self-consistent runs, the preliminary ones and those for corrections included. Energies and band edges depend on the cutoff and k-points, and different programs and functionals share no zero. A gap that is reported also takes in k-points off these meshes
| Program | Functional | Cutoff (eV) | Cell | Å³/atom | k-points | Energy (eV) | Band edges on its mesh (eV) | Pressure (GPa) | Largest force (eV/Å) |
| --- | --- | --- | --- | --- | --- | --- | --- | --- | --- |
| Our DFT code | r2scan+rvv10 | 500 | Sr2Sn2B16O28 | 8.384 | 12 | −37648.85661 | 8.3399 13.5668 | 0.001 | 0.0043 |
| Our DFT code | r2scan+rvv10 | 500 | Sr2Sn2B16O28 | 8.384 | 28 | −37648.85656 | 8.3444 13.5668 | 0.000 | 0.0043 |
| Our DFT code | r2scan+rvv10 | 500 | Sr2Sn2B16O28 | 8.420 | 15 | −37648.81013 | 8.2933 13.4742 | −0.710 | 0.0005 |
| Our DFT code | r2scan+rvv10 | 500 | Sr2Sn2B16O28 | 8.517 | 15 | −37648.78410 | 8.0951 13.2770 | −2.357 | 0.0008 |
| Our DFT code | r2scan+rvv10 | 500 | Sr2Sn2B16O28 | 8.490 | 15 | −37648.78529 | 8.1439 13.3094 | −2.016 | 0.0012 |
| Our DFT code | r2scan+rvv10 | 500 | Sr2Sn2B16O28 | 8.445 | 15 | −37648.81239 | 8.2404 13.4187 | −1.167 | 0.0016 |
| Our DFT code | r2scan+rvv10 | 500 | Sr2Sn2B16O28 | 8.628 | 15 | −37648.20975 | 7.8714 12.9810 | −3.972 | 0.0058 |
| Our DFT code | r2scan+rvv10 | 500 | Sr2Sn2B16O28 | 8.632 | 15 | −37648.20991 | 7.8634 12.9732 | −4.044 | 0.0067 |
| Our DFT code | r2scan+rvv10 | 500 | Sr2Sn2B16O28 | 8.876 | 15 | −37646.86036 | 7.3258 12.4201 | −3.161 | 0.0055 |
| Our DFT code | r2scan+rvv10 | 500 | Sr2Sn2B16O28 | 8.900 | 15 | −37646.86269 | 7.2838 12.3811 | −3.454 | 0.0034 |
| Our DFT code | r2scan+rvv10 | 500 | Sr2Sn2B16O28 | 8.539 | 15 | −37648.59197 | 8.0498 13.1938 | −2.779 | 0.0099 |
| Our DFT code | r2scan+rvv10 | 500 | Sr2Sn2B16O28 | 8.536 | 15 | −37648.59200 | 8.0555 13.1996 | −2.697 | 0.0103 |
| Our DFT code | r2scan+rvv10 | 500 | Sr2Sn2B16O28 | 8.767 | 15 | −37647.51813 | 7.5935 12.6651 | −5.105 | 0.0109 |
| Our DFT code | r2scan+rvv10 | 500 | Sr2Sn2B16O28 | 8.761 | 15 | −37647.51830 | 7.6036 12.6750 | −5.009 | 0.0056 |
| Our DFT code | r2scan+rvv10 | 500 | Sr2Sn2B16O28 | 8.697 | 15 | −37647.88279 | 7.7350 12.8227 | −4.708 | 0.0033 |
| Our DFT code | r2scan+rvv10 | 500 | Sr2Sn2B16O28 | 8.825 | 15 | −37647.15654 | 7.4585 12.5353 | −4.465 | 0.0077 |
